# A shear to the peak of the stress for S1: PoPtO3

Its self-consistent runs. A gap that is reported also takes in k-points off these meshes. More runs aren't shown, and the results use them
| Program | Functional | Cutoff (eV) | Cell | Å³/atom | k-points | Energy (eV) | Band edges on its mesh (eV) | Pressure (GPa) | Largest force (eV/Å) |
| --- | --- | --- | --- | --- | --- | --- | --- | --- | --- |
| Our DFT code | r2scan+rvv10 | 500 | Pt4Po4O12 | 14.478 | 26 | −124547.81771 | 12.4085 13.7334 | −0.850 | 0.0009 |
| Our DFT code | r2scan+rvv10 | 500 | Pt4Po4O12 | 14.478 | 26 | −124547.82086 | 12.3743 13.7358 | −0.711 | 0.0018 |
| Our DFT code | r2scan+rvv10 | 500 | Pt4Po4O12 | 14.478 | 26 | −124547.82394 | 12.3854 13.7284 | −0.663 | 0.0004 |
| Our DFT code | r2scan+rvv10 | 500 | Pt4Po4O12 | 14.383 | 26 | −124547.70123 | 12.5308 13.8588 | −0.021 | 0.0010 |
| Our DFT code | r2scan+rvv10 | 500 | Pt4Po4O12 | 14.374 | 26 | −124547.70165 | 12.5478 13.8708 | 0.004 | 0.0008 |
| Our DFT code | r2scan+rvv10 | 500 | Pt4Po4O12 | 14.421 | 26 | −124547.31131 | 12.5022 13.8052 | 0.211 | 0.0045 |
| Our DFT code | r2scan+rvv10 | 500 | Pt4Po4O12 | 14.470 | 26 | −124547.31004 | 12.4173 13.7439 | 0.026 | 0.0066 |
| Our DFT code | r2scan+rvv10 | 500 | Pt4Po4O12 | 14.473 | 26 | −124547.31147 | 12.4188 13.7406 | −0.019 | 0.0056 |
| Our DFT code | r2scan+rvv10 | 500 | Pt4Po4O12 | 14.570 | 26 | −124546.75089 | 12.3214 13.6208 | 0.387 | 0.0049 |
| Our DFT code | r2scan+rvv10 | 500 | Pt4Po4O12 | 14.661 | 26 | −124546.75912 | 12.1930 13.5060 | 0.107 | 0.0024 |
| Our DFT code | r2scan+rvv10 | 500 | Pt4Po4O12 | 14.705 | 26 | −124546.76840 | 12.1325 13.4526 | −0.017 | 0.0060 |
| Our DFT code | r2scan+rvv10 | 500 | Pt4Po4O12 | 14.936 | 26 | −124546.16966 | 11.8697 13.2416 | 0.073 | 0.0095 |
| Our DFT code | r2scan+rvv10 | 500 | Pt4Po4O12 | 14.957 | 26 | −124546.16793 | 11.8427 13.2116 | −0.010 | 0.0076 |
| Our DFT code | r2scan+rvv10 | 500 | Pt4Po4O12 | 15.207 | 26 | −124545.55603 | 11.5853 12.9378 | 0.014 | 0.0073 |
| Our DFT code | r2scan+rvv10 | 500 | Pt4Po4O12 | 15.198 | 26 | −124545.54724 | 11.6074 12.9365 | 0.025 | 0.0066 |
| Our DFT code | r2scan+rvv10 | 500 | Pt4Po4O12 | 15.436 | 26 | −124544.95520 | 11.3794 12.5380 | −0.039 | 0.0052 |
| Our DFT code | r2scan+rvv10 | 500 | Pt4Po4O12 | 15.403 | 26 | −124544.92868 | 11.4595 12.5486 | 0.015 | 0.0068 |
| Our DFT code | r2scan+rvv10 | 500 | Pt4Po4O12 | 15.399 | 26 | −124544.90997 | 11.4813 12.5333 | −0.069 | 0.0090 |
| Our DFT code | r2scan+rvv10 | 500 | Pt4Po4O12 | 15.382 | 26 | −124544.90867 | 11.4964 12.5506 | −0.031 | 0.0065 |
| Our DFT code | r2scan+rvv10 | 500 | Pt4Po4O12 | 15.371 | 26 | −124544.91095 | 11.5024 12.5642 | 0.022 | 0.0098 |
| Our DFT code | r2scan+rvv10 | 500 | Pt4Po4O12 | 14.831 | 26 | −124546.47167 | 11.9829 13.3272 | 0.009 | 0.0049 |
